# Thermal expansion and heat capacity: TlPd2Cl5, polymorph S7

The nominal charges in TlPd2Cl5 are Tl +1, Pd +2 and Cl -1.

Thermal expansion and heat capacity of polymorph S7, from harmonic phonons in the learned potential
| At 300 K | Value | Error bar | The bar covers |
| --- | --- | --- | --- |
| Volume expansion, first order (10⁻⁶/K) | 87.3 | ±26.7 | supercell, mesh and strain; the two theories |
| Volume expansion, quasi-harmonic over volume (10⁻⁶/K) | 62.4 | ±36.5 | the two theories; the fit's range |
| Grüneisen parameter, αBV/Cv | 1.04 | ±0.32 | supercell, mesh and strain; the two theories |
| Cp (J/(K mol of atoms)) | 24.26 | ±0.57 | supercell, mesh and strain; the expansion's bar |
| Vibrational entropy (J/(K mol of atoms)) | 38.07 | ±0.02 | supercell, mesh and strain |
| Static bulk modulus (GPa) | 18.1 | ±0.1 | supercell, mesh and strain |
| Bulk modulus, quasi-harmonic over volume (GPa) | 20.1 | ±4.2 | the fit's range |
| Cp (J/(g K)) | 0.326 | ±0.008 | supercell, mesh and strain; the expansion's bar |
| Debye temperature of the hot limit, from the mean square frequency (K) | 388 | not calculated | nothing |

Linear expansion of S7 at 300 K, to first order (10⁻⁶/K)
| Run | Along a | Along b | Along c | Least principal value | Middle | Greatest |
| --- | --- | --- | --- | --- | --- | --- |
| Main | −10.0 | 79.3 | −8.6 | −41.1 | 49.1 | 79.3 |
| Repeated with other settings | 14.6 | 33.8 | −2.4 | −32.2 | 33.8 | 76.1 |

Against temperature
| T (K) | Volume expansion, first order (10⁻⁶/K) | Volume expansion, quasi-harmonic over volume (10⁻⁶/K) | Cp, first order (J/(g K)) | Bulk modulus, quasi-harmonic over volume (GPa) |
| --- | --- | --- | --- | --- |
| 100 | 74.4 | 69.2 | 0.213 | 18.5 |
| 200 | 84.4 | 69.1 | 0.295 | 19.2 |
| 300 | 87.3 | 62.4 | 0.326 | 20.1 |
| 400 | 88.5 | 55.0 | 0.343 | 21.1 |

Sources of the error bar on the first-order volume expansion of S7, added in quadrature
| Source | Arithmetic | Change (10⁻⁶/K) |
| --- | --- | --- |
| supercell, mesh and strain | 77.65 − 87.32 | −9.67 |
| the two theories | 62.41 − 87.32 | −24.91 |

Limits and warnings
No bar covers anharmonicity beyond the quasi-harmonic level or the functional's error.
With the force constants interpolated between the supercell's own wave vectors, S7 has imaginary modes down to 0.13i THz, which are left out of any sum that meets them. At q = (−1/4, 0, −3/8) in the conventional cell's reciprocal axes, interpolation gives 0.13i THz, and a supercell that holds that wave vector gives 0.18 THz. So that mode is an artefact of the interpolation.
For Tl in S7 45% of the rms force isn't harmonic at 300 K, so that element's motion is rough from there.
No separate long-range electric term is added to the phonons, so the splitting of longitudinal from transverse optical modes is missing at Γ and rough near it.
Values above room temperature assume that the phase survives.

Wall time and hardware
The relaxation and the phonons at rest, under strain and at each volume, with their tests, in the learned potential, for S7 (32 atoms in the cell): 69 s on one H100 and 20 CPU cores, both shared with up to five other calculations.


The route over volume fits a parabola to the phonons' free energy and entropy. On the same volumes, other polynomials give:
| T (K) | Fit | Volume expansion (10⁻⁶/K) | Bulk modulus (GPa) |
| --- | --- | --- | --- |
| 400 | Parabola, as above | 55.0 | 21.1 |
| 400 | Cubic | 41.0 | 29.3 |
| 400 | Quartic | 40.7 | 29.7 |


The quasi-harmonic bulk modulus rises on warming here, which is suspect. The scan over volume keeps the shape of least static
  energy at each volume, and not that of least free energy. In another structure, where that was tested by freeing all six
  strains, it had left the expansion above 300 K too low. So the quasi-harmonic values are rough, most of all when hot.